# Charges and bonding: K2Tl2Ag2Sn9Au3Cl27, polymorph S153

Calculated with VASP (r²SCAN+rVV10, r²SCAN and HSE06).

The nominal charges in K2Tl2Ag2Sn9Au3Cl27 are K +1, Tl +1, Ag +1, Sn +2, Au +1 and Cl -1.

Charges and bonding of K2Tl2Ag2Sn9Au3Cl27 in polymorph S153
Structure: S153 (P1), 45 atoms
Method: Bader basins of the density in r²SCAN with rVV10, by critic2

Bader charges (e) and basin volumes (Å³), as each element's mean (± is the change with lighter settings and to HSE06, and at least 0.01)
K: +0.88 ± 0.01, nominal charge +1, volume 22.6
Tl: +0.80 ± 0.02, nominal charge +1, volume 32.3
Ag: +0.61 ± 0.01, nominal charge +1, volume 20.1, sites from +0.60 to +0.62
Sn: +1.43 ± 0.01, nominal charge +2, volume 21.7, sites from +1.25 to +1.52
Au: -0.18 ± 0.02, nominal charge +1, volume 29.6, sites from -0.30 to -0.11
Cl: -0.63 ± 0.01, nominal charge -1, volume 31.3, sites from -0.69 to -0.56
Nominal charges are assumed with the formula, for every polymorph alike, and need not be this structure's oxidation states

Hirshfeld charges (e), as each element's mean
K +0.17, Tl +0.32, Ag +0.21, Sn +0.34, Au +0.06, Cl -0.17

Least density on the line between neighbours (e/Å³), as a mean, with their mean distance and the ELF there
Sn–Au: 0.48 at 2.60 Å, ELF 0.38
Sn–Cl: 0.47 at 2.47 Å, ELF 0.33
Au–Cl: 0.32 at 2.68 Å, ELF 0.17
Ag–Cl: 0.24 at 2.75 Å, ELF 0.11
Ag–Ag: 0.12 at 3.10 Å, ELF 0.08
Tl–Cl: 0.08 at 3.42 Å, ELF 0.05
K–Cl: 0.06 at 3.28 Å, ELF 0.02
Tl–Sn: 0.04 at 3.97 Å, ELF 0.03

Range of the smooth density's electrostatic energy at the nuclei, among each element's sites (eV; not core levels: no exchange, correlation or one-centre terms)
K 0.03, Tl 0.01, Ag 0.19, Sn 0.59, Au 0.54, Cl 0.76

Wall time and hardware
Rough PBE steps, only to start the orbitals (for the charges), in VASP at 600 eV, 45 atoms of S153 (P1), 8 k-points, 272 bands: 651 s on 16 CPU cores (AMD EPYC)
r²SCAN+rVV10, self-consistent (for the charges), in VASP at 600 eV, 45 atoms of S153 (P1), 8 k-points, 272 bands: 647 s on 16 CPU cores (AMD EPYC)
r²SCAN+rVV10, ELF of converged orbitals (for the charges), in VASP at 600 eV, 45 atoms of S153 (P1), 8 k-points, 272 bands: 15 s on 16 CPU cores (AMD EPYC)
Rough PBE steps, only to start the orbitals (for the charges' error bars), in VASP at 500 eV, 45 atoms of S153 (P1), 1 k-point, 272 bands: 218 s on 16 CPU cores (AMD EPYC)
r²SCAN, self-consistent (for the charges' error bars), in VASP at 500 eV, 45 atoms of S153 (P1), 1 k-point, 272 bands: 282 s on 16 CPU cores (AMD EPYC)
HSE06, self-consistent from converged r²SCAN orbitals (for the charges' error bars), in VASP at 500 eV, 45 atoms of S153 (P1), 1 k-point, 256 bands: 558 s on 16 CPU cores (AMD EPYC)
Bader basins in critic2, 45 atoms of S153 (P1), grid 144×180×180: 15.3 s with 16 CPU threads (AMD EPYC)
Hirshfeld charges in critic2, 45 atoms of S153 (P1), grid 144×180×180: 22.3 s with 16 CPU threads (AMD EPYC)
